# Thermal conductivity of the lattice: Rb2Sr2AsN, polymorph S2

The nominal charges in Rb2Sr2AsN are Rb +1, Sr +2, As -3 and N -3.

Thermal conductivity of the lattice of polymorph S2, from three-phonon and isotope scattering in the learned potential (phono3py, relaxation times, with the terms between branches)
| T (K) | Mean over directions (W/(m K)) | Share from coherence between branches |
| --- | --- | --- |
| 100 | 1.28 | 13% |
| 200 | 0.796 | 27% |
| 300 | 0.625 | 37% |
| 600 | 0.441 | 55% |
| 900 | 0.374 | 64% |

At 300 K, in W/(m K)
| Mean | Error bar | Along a | Along b | Along c | Mean with 30 nm grains |
| --- | --- | --- | --- | --- | --- |
| 0.63 | ±0.14 | 0.608 | 0.866 | 0.400 | 0.512 |

Sources of the error bar of S2, added in quadrature
| Source | Arithmetic | Change (W/(m K)) |
| --- | --- | --- |
| Mesh, carried on to an endless one | (0.625 − 0.569)/(∛(120/42) − 1) | 0.134 |
| Range of the constants | 0.598 − 0.569 | 0.029 |

Diffusivity κ/C and effusivity √(κC) of S2, from the mean conductivity and the harmonic heat capacity
| T (K) | κ (W/(m K)) | C (MJ/(m³ K)) | Diffusivity (mm²/s) | Effusivity (W √s/(m² K)) |
| --- | --- | --- | --- | --- |
| 100 | 1.28 | 0.905 | 1.41 | 1080 |
| 300 | 0.625 | 1.17 | 0.537 | 850 |
| 600 | 0.441 | 1.21 | 0.364 | 730 |

The modes of S2 at 300 K, with medians weighted by the heat carried as particles
| Median frequency (THz) | Speed (km/s) | Lifetime (ps) | Mean free path (nm) |
| --- | --- | --- | --- |
| 1.0 | 1.44 | 6.3 | 7.2 |

Anharmonicity of S2
| T (K) | Width ÷ frequency, capped at 100%, mean by heat capacity | Heat capacity in overdamped modes | Anharmonic share of the rms force |
| --- | --- | --- | --- |
| 100 | 1.0% | 0.0% | 18% |
| 300 | 3.3% | 0.0% | 25% |
| 600 | 6.6% | 0.0% | 36% |

Limits and warnings
The bar is the mean's alone, and covers the mesh and the range of the third-order constants, but those constants weren't tested against DFT for S2. It doesn't cover the harmonic supercell's size, four-phonon scattering, the shift of frequencies with temperature or defects, which may matter more.
A screw axis or glide plane pairs bands on the zone's faces. Where the mesh has points there, their heat can be counted as coherence, so that share may be too high and the particle part too low. The total is hardly affected, but the figures for grains and free paths rest on the particle part.
For Rb in S2 42% of the rms force isn't harmonic at 600 K, so that element's motion is rough from there.
No separate long-range electric term is added to the phonons, so the splitting of longitudinal from transverse optical modes is missing at Γ and rough near it.
The values are for a perfect crystal, and assume that the phase survives at each temperature.

Wall time and hardware
The test of anharmonicity, the third-order constants and phono3py's three runs, in the learned potential, for S2 (48 atoms in the cell): 1,365 s on one H100 and 20 CPU cores, both shared with up to five other calculations.


